# Thermal expansion and heat capacity: Cs3K4Hg9Au2Cl27, polymorph S105

The nominal charges in Cs3K4Hg9Au2Cl27 are Cs +1, K +1, Hg +2, Au +1 and Cl -1.

Thermal expansion and heat capacity of polymorph S105, from harmonic phonons in the learned potential
| At 300 K | Value | Error bar | The bar covers |
| --- | --- | --- | --- |
| Volume expansion, first order (10⁻⁶/K) | 133.8 | ±52.7 | supercell, mesh and strain; the two theories |
| Volume expansion, quasi-harmonic over volume (10⁻⁶/K) | 81.3 | ±52.9 | the two theories; the fit's range |
| Grüneisen parameter, αBV/Cv | 1.30 | ±0.51 | supercell, mesh and strain; the two theories |
| Cp (J/(K mol of atoms)) | 25.37 | ±1.21 | supercell, mesh and strain; the expansion's bar |
| Vibrational entropy (J/(K mol of atoms)) | 47.28 | ±0.08 | supercell, mesh and strain |
| Static bulk modulus (GPa) | 13.2 | ±0.1 | supercell, mesh and strain |
| Bulk modulus, quasi-harmonic over volume (GPa) | 14.0 | ±0.9 | the fit's range |
| Cp (J/(g K)) | 0.308 | ±0.015 | supercell, mesh and strain; the expansion's bar |
| Debye temperature of the hot limit, from the mean square frequency (K) | 297 | not calculated | nothing |

Linear expansion of S105 at 300 K, to first order (10⁻⁶/K)
| Run | Along a | Along b | Along c | Least principal value | Middle | Greatest |
| --- | --- | --- | --- | --- | --- | --- |
| Main | 29.5 | 33.8 | 73.4 | 20.7 | 32.3 | 80.8 |
| Repeated with other settings | 30.4 | 29.5 | 69.0 | 18.9 | 30.3 | 79.6 |

Against temperature
| T (K) | Volume expansion, first order (10⁻⁶/K) | Volume expansion, quasi-harmonic over volume (10⁻⁶/K) | Cp, first order (J/(g K)) | Bulk modulus, quasi-harmonic over volume (GPa) |
| --- | --- | --- | --- | --- |
| 100 | 120.8 | 96.1 | 0.235 | 13.2 |
| 200 | 131.4 | 92.7 | 0.287 | 13.5 |
| 300 | 133.8 | 81.3 | 0.308 | 14.0 |
| 400 | 134.7 | 69.6 | 0.320 | 14.7 |

Sources of the error bar on the first-order volume expansion of S105, added in quadrature
| Source | Arithmetic | Change (10⁻⁶/K) |
| --- | --- | --- |
| supercell, mesh and strain | 128.83 − 133.80 | −4.97 |
| the two theories | 81.30 − 133.80 | −52.50 |

Limits and warnings
No bar covers anharmonicity beyond the quasi-harmonic level or the functional's error.
In S105 60% of the rms force at 300 K isn't harmonic, so its values at that temperature and above are rough.
For K in S105 41% of the rms force isn't harmonic at 100 K, so that element's motion is rough from there.
No separate long-range electric term is added to the phonons, so the splitting of longitudinal from transverse optical modes is missing at Γ and rough near it.
Values above room temperature assume that the phase survives.

Wall time and hardware
The relaxation and the phonons at rest, under strain and at each volume, with their tests, in the learned potential, for S105 (45 atoms in the cell): 15 s on one H100 and 20 CPU cores, both shared with up to five other calculations.


The quasi-harmonic bulk modulus rises on warming here, which is suspect. The scan over volume keeps the shape of least static
  energy at each volume, and not that of least free energy. In another structure, where that was tested by freeing all six
  strains, it had left the expansion above 300 K too low. So the quasi-harmonic values are rough, most of all when hot.